# Phonons of GaCl2 in DFT: Ga3CoCl6

Calculated with VASP (r²SCAN+rVV10) and phonopy.

## The displacements

| Run | Atom | Displacement (Å) | Energy above the undisplaced cell (meV) | Restoring force over displacement (eV/Å²) | Electronic steps |
| --- | --- | --- | --- | --- | --- |
| 1 | Ga 1 | −0.0121 0.0000 −0.0159 | 2.61 | 13.309 | 20 |
| 2 | Ga 1 | −0.0121 −0.0159 0.0000 | 2.52 | 12.802 | 20 |
| 3 | Ga 5 | −0.0121 −0.0159 0.0000 | 0.54 | 1.082 | 40 |
| 4 | Ga 5 | −0.0121 0.0000 −0.0159 | 0.51 | 0.965 | 20 |
| 5 | Cl 17 | −0.0121 −0.0159 0.0000 | 2.23 | 7.788 | 19 |
| 6 | Cl 17 | −0.0121 0.0159 0.0000 | 0.54 | 3.632 | 20 |
| 7 | Cl 17 | −0.0121 0.0000 −0.0159 | 1.81 | 5.359 | 21 |
| 8 | Cl 19 | −0.0121 −0.0159 0.0000 | 0.18 | 2.481 | 20 |
| 9 | Cl 19 | −0.0121 0.0159 0.0000 | 1.32 | 5.923 | 17 |
| 10 | Cl 19 | −0.0121 0.0000 −0.0159 | 0.12 | 1.441 | 21 |
| 11 | Ga 1 | 0.0121 0.0000 0.0159 | 3.11 | 15.402 | 22 |
| 12 | Ga 5 | 0.0121 0.0159 0.0000 | −0.12 | 0.913 | 42 |
| 13 | Ga 5 | 0.0121 0.0000 0.0159 | −0.16 | 0.814 | 20 |
| 14 | Cl 17 | 0.0121 0.0159 0.0000 | 0.96 | 8.224 | 20 |
| 15 | Cl 17 | 0.0121 −0.0159 0.0000 | 0.91 | 3.642 | 21 |
| 16 | Cl 17 | 0.0121 0.0000 0.0159 | 0.36 | 5.494 | 21 |
| 17 | Cl 19 | 0.0121 0.0159 0.0000 | 0.80 | 2.449 | 23 |
| 18 | Cl 19 | 0.0121 −0.0159 0.0000 | 1.08 | 6.146 | 21 |
| 19 | Cl 19 | 0.0121 0.0000 0.0159 | 0.46 | 1.485 | 21 |
| 20 | Ga 1 | 0.0121 0.0159 0.0000 | 2.50 | 12.793 | 19 |

## The run that the report quotes

```
DAV:  16    -0.417178152747E+03    0.15316E-04   -0.13950E-06   368   0.639E-03    0.134E-02
DAV:  17    -0.417178161870E+03   -0.91231E-05   -0.69429E-07   360   0.590E-03    0.940E-03
DAV:  18    -0.417178156273E+03    0.55972E-05   -0.46732E-07   344   0.390E-03    0.989E-03
DAV:  19    -0.417178154702E+03    0.15702E-05   -0.34261E-07   336   0.289E-03    0.115E-02
DAV:  20    -0.417178150214E+03    0.44880E-05   -0.25718E-07   320   0.260E-03    0.911E-03
DAV:  21    -0.417178147924E+03    0.22902E-05   -0.23689E-07   320   0.165E-03    0.787E-03
DAV:  22    -0.417178147992E+03   -0.67485E-07   -0.20193E-07   320   0.152E-03
   1 F= -.41717815E+03 E0= -.41717815E+03  d E =-.138085E-20
```

```
  FREE ENERGIE OF THE ION-ELECTRON SYSTEM (eV)
  ---------------------------------------------------
  free  energy   TOTEN  =      -417.17814799 eV

  energy  without entropy=     -417.17814799  energy(sigma->0) =     -417.17814799
 POSITION                                       TOTAL-FORCE (eV/Angst)
 -----------------------------------------------------------------------------------
    -13.12524      7.67600     -8.93806         0.019509      0.025234      0.029328
    -13.12524     -1.70183     -8.93806         0.021168      0.029179      0.032590
    -14.24955      0.43287     -6.44667        -0.005577     -0.014294     -0.005664
     -7.10046      0.43287     -6.44667        -0.005145     -0.016202     -0.006767
     -8.32204      1.70183     -0.48399        -0.018603     -0.025093     -0.030230
     -8.32204     -7.67600     -0.48399        -0.019601     -0.028353     -0.032064
    -13.12524      6.39075     -5.19502         0.017601     -0.027564     -0.033212
    -13.12524     -2.98708     -5.19502         0.021278     -0.027239     -0.029165
    -10.77227      5.12178     -7.68641         0.004769     -0.015258      0.004319
    -10.77227     -4.25604     -7.68641         0.006748     -0.014742      0.006636
     -8.32204      2.98708     -4.22703        -0.024100      0.065148      0.070861
     -8.32204     -6.39075     -4.22703        -0.020111      0.027963      0.032219
     -2.40160     -1.70183     -0.48399         0.021159      0.025686     -0.029841
     -9.55069     -1.70183     -0.48399         0.018243      0.028258     -0.033760
    -10.67500      0.43287     -2.97538        -0.007169     -0.017848      0.006974
     -3.52591      0.43287     -2.97538        -0.006904     -0.012646      0.007087
    -11.89658      1.70183     -8.93806        -0.019931     -0.027265      0.030583
    -19.04567      1.70183     -8.93806        -0.019701     -0.028167      0.031473
    -17.92136     -0.43287     -6.44667         0.004418      0.015687     -0.007178
    -10.77227     -0.43287     -6.44667         0.006391      0.014477     -0.005706
    -14.24955      4.25604     -7.68641        -0.008831      0.014394      0.003016
    -14.24955     -5.12178     -7.68641        -0.004063      0.014839      0.006281
     -9.55069      6.39075     -4.22703         0.054205     -0.110361      0.101713
     -9.55069     -2.98708     -4.22703         0.018032     -0.026799      0.033094
    -11.89658      2.98708     -5.19502        -0.021966      0.027594     -0.033861
    -11.89658     -6.39075     -5.19502        -0.018485      0.026980     -0.030419
    -10.67500      4.25604     -1.73565         0.003352      0.016243     -0.000675
    -10.67500     -5.12178     -1.73565        -0.008325      0.014930     -0.004346
    -14.34682     -0.43287     -2.97538         0.007781      0.014469      0.006723
     -7.19773     -0.43287     -2.97538         0.006185      0.017380      0.007342
     -7.19773      5.12178     -1.73565         0.144104      0.024394      0.108492
     -7.19773     -4.25604     -1.73565         0.004148     -0.015792     -0.006066
     -8.92427      4.68891     -2.97922        -0.201040      0.013722     -0.239573
     -8.93636     -4.68891     -2.99516         0.004322     -0.000186     -0.006197
    -19.66000      0.00000     -7.70618         0.002316      0.002817     -0.000763
    -12.51091     -0.00000     -7.70618        -0.001049     -0.001605     -0.004473
     -9.50593      2.34446     -7.06654         0.027920      0.002731      0.004456
    -16.65502      2.34446     -7.06654         0.026418     -0.001093      0.001463
     -4.79225     -2.34446     -2.35551        -0.019643     -0.003666     -0.007027
    -11.94134     -2.34446     -2.35551        -0.015687      0.009297     -0.002829
    -12.51091      4.68891     -6.42689         0.008101     -0.000366      0.012747
    -12.51091     -4.68891     -6.42689        -0.002817     -0.000828      0.004505
    -15.51589     -2.34446     -7.06654        -0.030969     -0.002707      0.008515
     -8.36680     -2.34446     -7.06654        -0.027041      0.001129      0.002436
     -1.78727     -0.00000     -1.71587        -0.001153      0.001566      0.002713
     -8.93636      0.00000     -1.71587        -0.000031     -0.001936      0.001830
    -13.08048      2.34446     -2.35551         0.028148      0.000527     -0.000923
     -5.93139      2.34446     -2.35551         0.031626     -0.014635     -0.006660
 -----------------------------------------------------------------------------------
    total drift:                               -0.008967      0.000897     -0.011557
```

## Frequencies at the wave vectors that the supercell holds, in THz

(0.500, 0.500, 0.500): 0.93 0.93 0.96 0.96 1.11 1.11 1.20 1.20 1.25 1.25 1.26 1.26 1.52 1.52 1.54 1.54 1.83 1.83 1.84 1.84 1.88 1.88 2.08 2.08 2.27 2.27 2.40 2.40 2.44 2.44 2.45 2.45 2.65 2.65 2.72 2.72 3.28 3.28 3.41 3.41 3.89 3.89 4.03 4.03 4.28 4.28 4.38 4.38 4.52 4.52 4.63 4.63 4.90 4.90 4.91 4.91 10.06 10.06 10.15 10.15 10.54 10.54 10.64 10.64 10.66 10.66 11.02 11.02 11.25 11.25 11.58 11.58

Further known sources of error: the phonons' missing dipole–dipole term.
